# A search for the first decomposition for F2-1: Al3Co2Cu9B2P2Cl36

Its self-consistent runs, the preliminary ones and those for corrections included. Energies and band edges depend on the cutoff and k-points, and different programs and functionals share no zero
| Program | Functional | Cutoff (eV) | Cell | Å³/atom | k-points | Energy (eV) | Pressure (GPa) | Largest force (eV/Å) |
| --- | --- | --- | --- | --- | --- | --- | --- | --- |
| VASP | r2scan+rvv10 (spin) | 500 | Al2Cl6 | 23.425 | 10 | −62.46462 |  | 0.0332 |
| VASP | r2scan+rvv10 | 600 | Al2Cl6 | 21.958 | 10 | −62.51105 | 0.024 | 0.0034 |
| VASP | r2scan+rvv10 | 600 | Al2Cl6 | 21.958 | 39 | −62.51158 | 0.113 | 0.0038 |
| VASP | r2scan+rvv10 (spin) | 500 | B2Cl6 | 28.130 | 6 | −58.25734 |  | 0.0091 |
| VASP | r2scan+rvv10 | 600 | B2Cl6 | 24.789 | 6 | −58.33755 | 0.000 | 0.0007 |
| VASP | r2scan+rvv10 | 600 | B2Cl6 | 24.740 | 6 | −58.33757 | 0.004 | 0.0013 |
| VASP | r2scan+rvv10 | 600 | B2Cl6 | 24.740 | 15 | −58.33772 | 0.084 | 0.0009 |
| VASP | r2scan+rvv10 (spin) | 500 | Co1Cl2 | 23.249 | 10 | −28.51594 |  | 0.0247 |
| VASP | r2scan+rvv10 (spin) | 600 | Co1Cl2 | 20.544 | 8 | −28.60235 | 0.003 | 0.0051 |
| VASP | r2scan+rvv10 (spin) | 600 | Co1Cl2 | 20.480 | 8 | −28.60209 | 0.221 | 0.0023 |
| VASP | r2scan+rvv10 | 500 | Co1Cl2 | 20.480 | 10 | −27.00947 |  | 0.7669 |
| VASP | r2scan+rvv10 (spin) | 500 | Co1Cl2 | 20.480 | 10 | −28.55982 |  | 0.0019 |
| VASP | r2scan+rvv10 (spin) | 500 | Co2Cl4 | 20.480 | 13 | −57.09522 |  | 0.0163 |
| VASP | r2scan+rvv10 (spin) | 500 | Co2Cl4 | 20.480 | 8 | −57.12413 |  | 0.0072 |
| VASP | r2scan+rvv10 (spin) | 500 | Co1Cl2 | 20.480 | 16 | −28.55935 |  | 0.0022 |
| VASP | r2scan+rvv10 (spin) | 500 | Co2Cl4 | 20.480 | 21 | −57.09780 |  | 0.0147 |
| VASP | r2scan+rvv10 (spin) | 500 | Co1Cl2 | 20.480 | 20 | −28.55966 |  | 0.0020 |
| VASP | r2scan+rvv10 (spin) | 600 | Co2Cl4 | 20.480 | 21 | −57.20838 | 0.011 | 0.0030 |
| VASP | r2scan+rvv10 (spin) | 500 | Co1Cl2 | 23.249 | 35 | −28.51585 |  | 0.0248 |
| VASP | r2scan+rvv10 (spin) | 500 | Co2Cl4 | 23.249 | 46 | −57.00877 |  | 0.0077 |
| VASP | r2scan+rvv10 (spin) | 500 | Cl4Cu3 | 20.841 | 8 | −59.62369 |  | 0.0148 |
| VASP | r2scan+rvv10 | 600 | Cl4Cu3 | 20.216 | 12 | −59.58396 | 0.021 | 0.0034 |
| VASP | r2scan+rvv10 (spin) | 500 | Cl4Cu3 | 20.216 | 18 | −59.60945 |  | 0.0203 |
| VASP | r2scan+rvv10 | 500 | Cl4Cu3 | 20.216 | 18 | −59.59877 |  | 0.0188 |
| VASP | r2scan+rvv10 (spin) | 500 | Cl4Cu3 | 20.216 | 18 | −59.60946 |  | 0.0211 |
| VASP | r2scan+rvv10 (spin) | 500 | Cl4Cu3 | 20.216 | 21 | −59.60945 |  | 0.0204 |
| VASP | r2scan+rvv10 (spin) | 600 | Cl4Cu3 | 20.216 | 48 | −59.61349 | 0.201 | 0.0224 |
| VASP | r2scan+rvv10 (spin) | 500 | Co4P12 | 14.173 | 4 | −170.31351 |  | 0.0620 |
| VASP | r2scan+rvv10 | 600 | Co4P12 | 14.105 | 7 | −170.51046 | 0.057 | 0.0059 |
| VASP | r2scan+rvv10 (spin) | 500 | Co4P12 | 14.105 | 11 | −170.32526 |  | 0.0433 |
| VASP | r2scan+rvv10 | 500 | Co4P12 | 14.105 | 11 | −170.32527 |  | 0.0442 |
| VASP | r2scan+rvv10 | 600 | Co4P12 | 14.105 | 18 | −170.50248 | 0.113 | 0.0496 |
| VASP | r2scan+rvv10 (spin) | 500 | B4P4Cl24 | 30.763 | 5 | −234.55466 |  | 0.1595 |
| VASP | r2scan+rvv10 | 600 | B4P4Cl24 | 24.791 | 3 | −235.38449 | −0.051 | 0.0066 |
| VASP | r2scan+rvv10 | 600 | B4P4Cl24 | 24.608 | 3 | −235.38506 | 0.011 | 0.0010 |
| VASP | r2scan+rvv10 | 600 | B4P4Cl24 | 24.608 | 10 | −235.38789 | 0.088 | 0.0018 |
| VASP | r2scan+rvv10 (spin) | 500 | B2Cl6 | 29.147 | 6 | −58.17934 |  | 0.0103 |
| VASP | r2scan+rvv10 | 600 | B2Cl6 | 24.664 | 6 | −58.33728 | 0.002 | 0.0163 |
| VASP | r2scan+rvv10 | 600 | B2Cl6 | 24.743 | 6 | −58.33754 | −0.000 | 0.0011 |
| VASP | r2scan+rvv10 | 600 | B2Cl6 | 24.743 | 15 | −58.33769 | 0.081 | 0.0008 |
| VASP | r2scan+rvv10 (spin) | 500 | Co1Cl2 | 22.325 | 12 | −28.53237 |  | 0.0462 |
| VASP | r2scan+rvv10 (spin) | 600 | Co1Cl2 | 20.352 | 12 | −28.60123 | −0.015 | 0.0052 |
| VASP | r2scan+rvv10 (spin) | 600 | Co1Cl2 | 20.475 | 12 | −28.60150 | −0.113 | 0.0022 |
| VASP | r2scan+rvv10 | 500 | Co1Cl2 | 20.475 | 17 | −27.03101 |  | 0.8083 |
| VASP | r2scan+rvv10 (spin) | 500 | Co1Cl2 | 20.475 | 17 | −28.56032 |  | 0.0028 |
| VASP | r2scan+rvv10 (spin) | 500 | Co2Cl4 | 20.475 | 25 | −57.09953 |  | 0.0165 |
| VASP | r2scan+rvv10 (spin) | 500 | Co1Cl2 | 20.475 | 24 | −28.56140 |  | 0.0025 |
| VASP | r2scan+rvv10 (spin) | 500 | Co2Cl4 | 20.475 | 10 | −57.12507 |  | 0.0075 |
| VASP | r2scan+rvv10 (spin) | 500 | Co2Cl4 | 20.475 | 28 | −57.10002 |  | 0.0151 |
| VASP | r2scan+rvv10 (spin) | 600 | Co1Cl2 | 20.475 | 56 | −28.60270 | −0.025 | 0.0029 |
| VASP | r2scan+rvv10 (spin) | 500 | Cu1Cl2 | 23.128 | 25 | −24.36504 |  | 0.0871 |
| VASP | r2scan+rvv10 (spin) | 600 | Cu1Cl2 | 21.178 | 25 | −24.38651 | 0.010 | 0.0034 |
| VASP | r2scan+rvv10 (spin) | 600 | Cu1Cl2 | 21.162 | 25 | −24.38641 | 0.023 | 0.0008 |
| VASP | r2scan+rvv10 (spin) | 600 | Cu1Cl2 | 21.162 | 138 | −24.38665 | 0.091 | 0.0021 |
| VASP | r2scan+rvv10 | 500 | Cu1Cl2 | 21.162 | 41 | −24.13643 |  | 0.0247 |
| VASP | r2scan+rvv10 (spin) | 500 | Cu1Cl2 | 21.162 | 41 | −24.38846 |  | 0.0016 |
| VASP | r2scan+rvv10 (spin) | 500 | Cu2Cl4 | 21.162 | 34 | −48.74661 |  | 0.0020 |
| VASP | r2scan+rvv10 (spin) | 500 | Cu2Cl4 | 21.162 | 25 | −48.77505 |  | 0.0049 |
| VASP | r2scan+rvv10 (spin) | 500 | Cu2Cl4 | 21.162 | 32 | −48.78576 |  | 0.0073 |
| VASP | r2scan+rvv10 (spin) | 500 | Cu1Cl2 | 21.162 | 60 | −24.38833 |  | 0.0021 |
| VASP | r2scan+rvv10 (spin) | 500 | Cu2Cl4 | 21.162 | 37 | −48.75330 |  | 0.0092 |
| VASP | r2scan+rvv10 (spin) | 500 | Cu1Cl2 | 21.162 | 46 | −24.38849 |  | 0.0016 |
| VASP | r2scan+rvv10 (spin) | 600 | Cu2Cl4 | 21.162 | 58 | −48.78256 | 0.056 | 0.0099 |
| VASP | r2scan+rvv10 (spin) | 500 | Al2Cu2Cl8 | 24.622 | 6 | −97.46381 |  | 0.0341 |
| VASP | r2scan+rvv10 | 600 | Al2Cu2Cl8 | 23.325 | 6 | −97.52610 | −0.017 | 0.0114 |
| VASP | r2scan+rvv10 | 600 | Al2Cu2Cl8 | 23.325 | 15 | −97.52646 | 0.012 | 0.0112 |
| VASP | r2scan+rvv10 (spin) | 500 | Co1Cu2Cl4 | 18.795 | 12 | −63.33283 |  | 0.3101 |
| VASP | r2scan+rvv10 (spin) | 600 | Co1Cu2Cl4 | 18.768 | 12 | −63.40774 | 0.031 | 0.0199 |
| VASP | r2scan+rvv10 (spin) | 600 | Co1Cu2Cl4 | 18.768 | 44 | −63.41072 | 0.089 | 0.0198 |
| VASP | r2scan+rvv10 | 500 | Co1Cu2Cl4 | 18.768 | 18 | −61.90171 |  | 0.5375 |
| VASP | r2scan+rvv10 (spin) | 500 | Co1Cu2Cl4 | 18.768 | 18 | −63.36541 |  | 0.0227 |
| VASP | r2scan+rvv10 (spin) | 500 | Co2Cu4Cl8 | 18.768 | 12 | −126.73647 |  | 0.0240 |
| VASP | r2scan+rvv10 (spin) | 500 | Co1Cu2Cl4 | 18.768 | 24 | −63.36547 |  | 0.0234 |
| VASP | r2scan+rvv10 (spin) | 500 | Co2Cu4Cl8 | 18.768 | 13 | −126.72882 |  | 0.0194 |
| VASP | r2scan+rvv10 (spin) | 500 | Co1Cu2Cl4 | 18.768 | 24 | −63.36584 |  | 0.0236 |
| VASP | r2scan+rvv10 (spin) | 600 | Co2Cu4Cl8 | 18.766 | 8 | −126.82499 | 0.036 | 0.0049 |
| VASP | r2scan+rvv10 (spin) | 600 | Co1Cu2Cl4 | 18.768 | 33 | −63.41088 | 0.089 | 0.0202 |
| VASP | r2scan+rvv10 (spin) | 600 | Co2Cu4Cl8 | 18.766 | 18 | −126.82889 | 0.075 | 0.0048 |
| VASP | r2scan+rvv10 (spin) | 500 | P4Cl16Cu4 | 27.659 | 5 | −188.38908 |  | 0.4256 |
| VASP | r2scan+rvv10 | 600 | P4Cl16Cu4 | 24.692 | 4 | −188.67918 | 0.028 | 0.0085 |
| VASP | r2scan+rvv10 | 600 | P4Cl16Cu4 | 24.692 | 17 | −188.67781 | 0.088 | 0.0080 |
